# More states and competing phases in DFT: Na3Li3In3Ga3Cu4C4

DFT here is VASP in r²SCAN+rVV10.

C, as DFT relaxed it:
R-3m; a 2.455, b 2.455, c 9.983, α 90.0, β 90.0, γ 120.0
C 6c 0.333 0.667 0.833
C–C contacts of 1.42 Å.

The relaxation of C on the coarser k-mesh, printed by the script:
step  energy/eV  volume/Å³  force/(eV/Å)  pressure/GPa  cycles
   1  -19.74072     18.795        0.0111        -0.225       6
   2   -19.7448     18.413        0.0983        -0.179       8
   3  -19.75034     17.425        0.1488         0.029       8
   4  -19.75082     17.332        0.0632        -0.023       6
   5  -19.75098     17.366        0.0048         -0.03       7

VASP's OSZICAR for C, on the final 17×16×10 k-mesh:
       N       E                     dE             d eps       ncg     rms          rms(c)
DAV:   1    -0.197526314751E+02   -0.19753E+02   -0.26505E-01 47522   0.656E+00    0.392E-01
DAV:   2    -0.197511482761E+02    0.14832E-02   -0.40661E-03 69217   0.468E-01    0.231E-01
DAV:   3    -0.197507218018E+02    0.42647E-03   -0.12704E-03 58042   0.246E-01    0.281E-02
DAV:   4    -0.197507253063E+02   -0.35045E-05   -0.35752E-05 62690   0.428E-02    0.120E-02
DAV:   5    -0.197507258165E+02   -0.51013E-06   -0.63658E-07 57149   0.654E-03
   1 F= -.19750726E+02 E0= -.19750697E+02  d E =-.580287E-04

Na5In4, as DFT relaxed it:
P-3m1; a 5.114, b 5.114, c 9.777, α 90.0, β 90.0, γ 120.0
Na 2d 0.667 0.333 0.380
Na 1b 0.000 0.000 0.500
Na 2d 0.667 0.333 0.055
In 2c 0.000 0.000 0.834
In 2d 0.667 0.333 0.730
Na has 8 or 11 neighbours at 3.14–3.78 Å (uncounted ones from 3.62); In has 14 neighbours at 3.12–3.71 Å.

The relaxation of Na5In4 on the coarser k-mesh, printed by the script:
step   energy/eV  volume/Å³  force/(eV/Å)  pressure/GPa  cycles
   1  -107.22725    224.775        0.0633        -0.364      14
   2  -107.23033    220.309         0.061         0.177      12
   3  -107.23484     221.64        0.0182         0.099      11
   4  -107.23509    222.445        0.0268        -0.037      14
   5   -107.2355    222.117        0.0132        -0.024      21
   6  -107.23543    221.407        0.0128         0.075      13

VASP's OSZICAR for Na5In4, on the final 8×8×4 k-mesh:
       N       E                     dE             d eps       ncg     rms          rms(c)
DAV:   1    -0.107331966809E+03   -0.10733E+03   -0.25613E+00  6864   0.198E+01    0.143E+00
DAV:   2    -0.107343704681E+03   -0.11738E-01   -0.31934E-01  8040   0.821E+00    0.130E+00
DAV:   3    -0.107350243379E+03   -0.65387E-02   -0.38096E-02  8144   0.302E+00    0.883E-01
DAV:   4    -0.107352086403E+03   -0.18430E-02   -0.99957E-03  8392   0.183E+00    0.660E-02
DAV:   5    -0.107352120637E+03   -0.34234E-04   -0.14451E-03  7832   0.660E-01    0.612E-02
DAV:   6    -0.107351964787E+03    0.15585E-03   -0.24968E-04  8400   0.225E-01    0.207E-02
DAV:   7    -0.107351884993E+03    0.79794E-04   -0.24727E-05  6272   0.107E-01    0.414E-03
DAV:   8    -0.107351870160E+03    0.14833E-04   -0.85162E-06  4128   0.601E-02    0.214E-03
DAV:   9    -0.107351864748E+03    0.54111E-05   -0.13498E-06  3360   0.458E-02    0.147E-03
DAV:  10    -0.107351868518E+03   -0.37694E-05   -0.11459E-06  3336   0.353E-02    0.119E-03
DAV:  11    -0.107351866872E+03    0.16455E-05   -0.80191E-07  3336   0.366E-02
   1 F= -.10735187E+03 E0= -.10734534E+03  d E =-.130468E-01

NaC18, as DFT relaxed it:
P-62m; a 4.272, b 4.272, c 11.069, α 90.0, β 90.0, γ 120.0
Na 1a 0.000 0.000 0.000
C 6i 0.667 0.000 0.201
C 6i 0.333 0.000 0.201
C 1b 0.000 0.000 0.500
C 3g 0.333 0.000 0.500
C 2d 0.667 0.333 0.500
Na has 12 C at 2.64 Å; C–C contacts of 1.42 Å.

The relaxation of NaC18 on the coarser k-mesh, printed by the script:
step   energy/eV  volume/Å³  force/(eV/Å)  pressure/GPa  cycles
   1   -181.0021    179.641        0.1403        -0.296       9
   2  -181.01662     176.23        0.1399           0.6      10
   3  -181.02489    174.674        0.0226        -0.078       7
   4  -181.02511    174.902        0.0008         -0.13       8

VASP's OSZICAR for NaC18, on the final 9×9×3 k-mesh:
       N       E                     dE             d eps       ncg     rms          rms(c)
DAV:   1    -0.181060827151E+03   -0.18106E+03   -0.30936E+00  3856   0.160E+01    0.130E+00
DAV:   2    -0.181033766249E+03    0.27061E-01   -0.10663E-01  3920   0.210E+00    0.726E-01
DAV:   3    -0.181024771745E+03    0.89945E-02   -0.33529E-02  4496   0.112E+00    0.106E-01
DAV:   4    -0.181024433531E+03    0.33821E-03   -0.18926E-03  3976   0.255E-01    0.455E-02
DAV:   5    -0.181024218866E+03    0.21466E-03   -0.21571E-04  4352   0.776E-02    0.133E-02
DAV:   6    -0.181024208701E+03    0.10165E-04   -0.58066E-05  3976   0.337E-02    0.581E-03
DAV:   7    -0.181024187236E+03    0.21465E-04   -0.93992E-06  3152   0.165E-02    0.301E-03
DAV:   8    -0.181024189556E+03   -0.23204E-05   -0.34911E-06  2680   0.917E-03
   1 F= -.18102419E+03 E0= -.18101943E+03  d E =-.951657E-02

LiC18, as DFT relaxed it:
P-62m; a 4.269, b 4.269, c 10.300, α 90.0, β 90.0, γ 120.0
Li 1a 0.000 0.000 0.000
C 6i 0.667 0.000 0.178
C 6i 0.333 0.000 0.178
C 1b 0.000 0.000 0.500
C 3g 0.333 0.000 0.500
C 2d 0.667 0.333 0.500
Li has 12 C at 2.32 Å; C–C contacts of 1.42 Å.

The relaxation of LiC18 on the coarser k-mesh, printed by the script:
step   energy/eV  volume/Å³  force/(eV/Å)  pressure/GPa  cycles
   1  -182.07325    164.672        0.0344        -0.519       8
   2  -182.07564    161.427        0.0317         0.775       9
   3  -182.07824    162.559        0.0248        -0.098       8
   4   -182.0787     162.58         0.016        -0.235       9

VASP's OSZICAR for LiC18, on the final 9×9×4 k-mesh:
       N       E                     dE             d eps       ncg     rms          rms(c)
DAV:   1    -0.182094683717E+03   -0.18209E+03   -0.28070E+00  5968   0.153E+01    0.141E+00
DAV:   2    -0.182079481550E+03    0.15202E-01   -0.77069E-02  6192   0.133E+00    0.792E-01
DAV:   3    -0.182074302908E+03    0.51786E-02   -0.22929E-02  6312   0.820E-01    0.973E-02
DAV:   4    -0.182074415032E+03   -0.11212E-03   -0.22457E-03  5952   0.198E-01    0.547E-02
DAV:   5    -0.182074353124E+03    0.61908E-04   -0.17113E-04  6680   0.721E-02    0.137E-02
DAV:   6    -0.182074343558E+03    0.95665E-05   -0.43049E-05  6168   0.272E-02    0.100E-02
DAV:   7    -0.182074326524E+03    0.17034E-04   -0.73973E-06  4680   0.146E-02    0.206E-03
DAV:   8    -0.182074325791E+03    0.73381E-06   -0.29688E-06  3776   0.859E-03
   1 F= -.18207433E+03 E0= -.18206633E+03  d E =-.159942E-01

Further known sources of error: the mesh of k-points or wave vectors.
